# A search for the first reaction for S2: K3TaNbRuO9

Its self-consistent runs, the preliminary ones and those for corrections included. Energies and band edges depend on the cutoff and k-points, and different programs and functionals share no zero
| Program | Functional | Cutoff (eV) | Cell | Å³/atom | k-points | Energy (eV) | Pressure (GPa) | Largest force (eV/Å) |
| --- | --- | --- | --- | --- | --- | --- | --- | --- |
| VASP | r2scan+rvv10 (spin) | 500 | K1Nb1O3 | 13.095 | 16 | −65.56003 |  | 0.2388 |
| VASP | r2scan+rvv10 | 600 | K1Nb1O3 | 12.877 | 12 | −65.57891 | 0.092 | 0.0191 |
| VASP | r2scan+rvv10 | 600 | K1Nb1O3 | 12.877 | 58 | −65.58123 | 0.087 | 0.0522 |
| VASP | r2scan+rvv10 (spin) | 500 | K4Ru4O12 | 12.959 | 8 | −230.00231 |  | 1.0168 |
| VASP | r2scan+rvv10 | 600 | K4Ru4O12 | 12.900 | 8 | −230.11108 | −0.011 | 0.0075 |
| VASP | r2scan+rvv10 | 600 | K4Ru4O12 | 12.900 | 21 | −230.07662 | 0.029 | 0.0884 |
| VASP | r2scan+rvv10 (spin) | 500 | K4Ru4O12 | 12.900 | 10 | −229.99069 |  | 0.1852 |
| VASP | r2scan+rvv10 | 500 | K4Ru4O12 | 12.900 | 10 | −229.99069 |  | 0.1873 |
| VASP | r2scan+rvv10 (spin) | 500 | K4Ru4O12 | 12.900 | 10 | −230.72428 |  | 1.0348 |
| VASP | r2scan+rvv10 (spin) | 500 | K4Ru4O12 | 12.900 | 10 | −230.32019 |  | 1.1472 |
| VASP | r2scan+rvv10 (spin) | 500 | K4Ru4O12 | 12.900 | 10 | −229.99069 |  | 0.1865 |
| VASP | r2scan+rvv10 (spin) | 500 | K8Ru8O24 | 12.900 | 16 | −460.47542 |  | 1.5211 |
| VASP | r2scan+rvv10 | 500 | K4Ru4O12 | 12.900 | 14 | −230.01980 |  | 0.0838 |
| VASP | r2scan+rvv10 (spin) | 500 | K8Ru8O24 | 12.900 | 16 | −460.03873 |  | 0.0813 |
| VASP | r2scan+rvv10 (spin) | 600 | K4Ru4O12 | 12.961 | 8 | −230.53245 | −0.061 | 0.0338 |
| VASP | r2scan+rvv10 (spin) | 600 | K4Ru4O12 | 12.995 | 6 | −230.86012 | −0.007 | 0.0162 |
| VASP | r2scan+rvv10 (spin) | 600 | K8Ru8O24 | 13.038 | 6 | −460.95816 | 0.028 | 0.0076 |
| VASP | r2scan+rvv10 (spin) | 500 | K1Ta1O3 | 12.738 | 10 | −91.10489 |  | 0.0000 |
| VASP | r2scan+rvv10 | 600 | K1Ta1O3 | 12.627 | 8 | −91.10720 | 0.061 | 0.0000 |
| VASP | r2scan+rvv10 | 600 | K1Ta1O3 | 12.627 | 28 | −91.11709 | 0.030 | 0.0000 |
| VASP | r2scan+rvv10 (spin) | 500 | K2Ru2O8 | 16.404 | 8 | −127.03482 |  | 0.1251 |
| VASP | r2scan+rvv10 (spin) | 600 | K2Ru2O8 | 16.174 | 9 | −127.07695 | 0.004 | 0.0119 |
| VASP | r2scan+rvv10 | 500 | K2Ru2O8 | 16.174 | 14 | −126.78544 |  | 0.1192 |
| VASP | r2scan+rvv10 (spin) | 500 | K2Ru2O8 | 16.174 | 14 | −127.06001 |  | 0.0032 |
| VASP | r2scan+rvv10 (spin) | 500 | K2Ru2O8 | 16.174 | 14 | −127.06931 |  | 0.0750 |
| VASP | r2scan+rvv10 (spin) | 500 | K4Ru4O16 | 16.174 | 36 | −254.12873 |  | 0.0571 |
| VASP | r2scan+rvv10 (spin) | 500 | K2Ru2O8 | 16.174 | 24 | −127.06079 |  | 0.0029 |
| VASP | r2scan+rvv10 (spin) | 500 | K2Ru2O8 | 16.171 | 24 | −127.05315 |  | 0.5660 |
| VASP | r2scan+rvv10 (spin) | 500 | K2Ru2O8 | 16.174 | 14 | −127.05868 |  | 0.0031 |
| VASP | r2scan+rvv10 (spin) | 500 | K2Ru2O8 | 16.171 | 24 | −127.04022 |  | 0.5780 |
| VASP | r2scan+rvv10 (spin) | 500 | K2Ru2O8 | 16.171 | 24 | −127.06843 |  | 0.5458 |
| VASP | r2scan+rvv10 (spin) | 500 | K2Ru2O8 | 16.171 | 24 | −127.04421 |  | 0.5519 |
| VASP | r2scan+rvv10 (spin) | 600 | K2Ru2O8 | 16.190 | 14 | −127.09399 | 0.027 | 0.0192 |
| VASP | r2scan+rvv10 (spin) | 600 | K2Ru2O8 | 16.174 | 24 | −127.08835 | 0.026 | 0.0765 |
| VASP | r2scan+rvv10 (spin) | 600 | K2Ru2O8 | 16.190 | 40 | −127.09384 | 0.002 | 0.0199 |
| VASP | r2scan+rvv10 (spin) | 500 | K2Ru2O8 | 16.190 | 26 | −127.05558 |  | 0.0538 |
| VASP | r2scan+rvv10 (spin) | 500 | K2Ru2O8 | 16.190 | 26 | −127.07332 |  | 0.0164 |
| VASP | r2scan+rvv10 (spin) | 500 | K4Ru4O16 | 16.190 | 23 | −254.13424 |  | 0.0305 |
| VASP | r2scan+rvv10 (spin) | 500 | K2Ru2O8 | 16.190 | 32 | −127.05377 |  | 0.0521 |
| VASP | r2scan+rvv10 (spin) | 500 | K2Ta1Nb1O6 | 12.782 | 12 | −156.63288 |  | 0.0736 |
| VASP | r2scan+rvv10 | 600 | K2Ta1Nb1O6 | 12.655 | 9 | −156.63969 | 0.014 | 0.0073 |
| VASP | r2scan+rvv10 | 600 | K2Ta1Nb1O6 | 12.655 | 30 | −156.66327 | 0.000 | 0.0042 |
| VASP | r2scan+rvv10 (spin) | 500 | K3Ru2O8 | 16.657 | 5 | −138.60899 |  | 0.2274 |
| VASP | r2scan+rvv10 (spin) | 600 | K3Ru2O8 | 16.053 | 8 | −138.65337 | 0.112 | 0.0337 |
| VASP | r2scan+rvv10 | 500 | K3Ru2O8 | 16.053 | 16 | −138.01811 |  | 0.0420 |
| VASP | r2scan+rvv10 (spin) | 500 | K3Ru2O8 | 16.053 | 16 | −138.63231 |  | 0.0303 |
| VASP | r2scan+rvv10 (spin) | 500 | K3Ru2O8 | 16.053 | 16 | −138.59671 |  | 0.0407 |
| VASP | r2scan+rvv10 (spin) | 500 | K6Ru4O16 | 16.053 | 8 | −277.20042 |  | 0.0305 |
| VASP | r2scan+rvv10 (spin) | 500 | K3Ru2O8 | 16.053 | 16 | −138.63371 |  | 0.0293 |
| VASP | r2scan+rvv10 (spin) | 500 | K6Ru4O16 | 16.053 | 21 | −277.22046 |  | 0.0390 |
| VASP | r2scan+rvv10 (spin) | 500 | K3Ru2O8 | 16.053 | 20 | −138.63353 |  | 0.0297 |
| VASP | r2scan+rvv10 (spin) | 500 | K3Ru2O8 | 16.051 | 18 | −138.60699 |  | 0.8876 |
| VASP | r2scan+rvv10 (spin) | 500 | K3Ru2O8 | 16.053 | 10 | −138.63337 |  | 0.0296 |
| VASP | r2scan+rvv10 (spin) | 500 | K3Ru2O8 | 16.051 | 18 | −138.60022 |  | 0.9345 |
| VASP | r2scan+rvv10 (spin) | 500 | K3Ru2O8 | 16.051 | 18 | −138.57056 |  | 0.8842 |
| VASP | r2scan+rvv10 (spin) | 500 | K3Ru2O8 | 16.051 | 18 | −138.56861 |  | 0.8985 |
| VASP | r2scan+rvv10 (spin) | 600 | K3Ru2O8 | 16.099 | 15 | −138.65272 | −0.003 | 0.0366 |
| VASP | r2scan+rvv10 (spin) | 600 | K3Ru2O8 | 16.099 | 69 | −138.65234 | −0.035 | 0.0394 |
| VASP | r2scan+rvv10 (spin) | 500 | K3Ru2O8 | 16.099 | 24 | −138.63061 |  | 0.0392 |
| VASP | r2scan+rvv10 (spin) | 500 | K3Ru2O8 | 16.099 | 24 | −138.59372 |  | 0.0577 |
| VASP | r2scan+rvv10 (spin) | 500 | K6Ru4O16 | 16.099 | 13 | −277.22284 |  | 0.0627 |
| VASP | r2scan+rvv10 (spin) | 500 | K3Ru2O8 | 16.099 | 25 | −138.63034 |  | 0.0394 |
| VASP | r2scan+rvv10 (spin) | 500 | K2Ru7O18 | 11.941 | 10 | −327.87799 |  | 1.1035 |
| VASP | r2scan+rvv10 (spin) | 600 | K2Ru7O18 | 11.774 | 19 | −328.24177 | 0.003 | 0.0096 |
| VASP | r2scan+rvv10 | 500 | K2Ru7O18 | 11.774 | 26 | −327.07480 |  | 0.9957 |
| VASP | r2scan+rvv10 (spin) | 500 | K2Ru7O18 | 11.774 | 26 | −328.14297 |  | 0.0239 |
| VASP | r2scan+rvv10 (spin) | 500 | K2Ru7O18 | 11.774 | 26 | −327.67301 |  | 0.6352 |
| VASP | r2scan+rvv10 (spin) | 500 | K2Ru7O18 | 11.774 | 26 | −328.14297 |  | 0.0256 |
| VASP | r2scan+rvv10 (spin) | 500 | K2Ru7O18 | 11.774 | 26 | −327.67303 |  | 0.6359 |
| VASP | r2scan+rvv10 (spin) | 500 | K2Ru7O18 | 11.774 | 26 | −328.14298 |  | 0.0244 |
| VASP | r2scan+rvv10 (spin) | 500 | K2Ru7O18 | 11.774 | 26 | −328.14298 |  | 0.0252 |
| VASP | r2scan+rvv10 (spin) | 500 | K2Ru7O18 | 11.774 | 26 | −327.65287 |  | 0.6490 |
| VASP | r2scan+rvv10 | 600 | K2Ru7O18 | 11.773 | 19 | −327.48418 | 0.049 | 0.0387 |
| VASP | r2scan+rvv10 (spin) | 600 | K2Ru7O18 | 11.774 | 86 | −328.24014 | 0.024 | 0.0141 |
| VASP | r2scan+rvv10 | 600 | K2Ru7O18 | 11.773 | 86 | −327.47305 | 0.000 | 0.0650 |
| VASP | r2scan+rvv10 (spin) | 500 | K4Ta3Nb1O12 | 12.767 | 5 | −338.87024 |  | 0.0249 |
| VASP | r2scan+rvv10 | 600 | K4Ta3Nb1O12 | 12.642 | 4 | −338.79997 | 0.046 | 0.0093 |
| VASP | r2scan+rvv10 | 600 | K4Ta3Nb1O12 | 12.642 | 16 | −338.89680 | 0.005 | 0.0047 |
